# Excerpts of the DFT runs: KTlV6Ag2Au2O18

Calculated with VASP (r²SCAN+rVV10).

The nominal charges in KTlV6Ag2Au2O18 are K +1, Tl +1, V +5, Ag +1, Au +1 and O -2.

VASP, the last line of OSZICAR for every state that had DFT:
polymorph F1, state F1-3, 60 atoms: 1 F= -.91132757E+03 E0= -.91132757E+03  d E =-.439698E-24
    E0 / atoms = -911.32757 / 60 = -15.18879 eV
polymorph F1, state F1-2, 60 atoms: 1 F= -.91130774E+03 E0= -.91130774E+03  d E =-.462231E-11
    E0 / atoms = -911.30774 / 60 = -15.18846 eV
polymorph F1, state F1-1, 60 atoms: 1 F= -.91130760E+03 E0= -.91130760E+03  d E =-.695429-122
    E0 / atoms = -911.30760 / 60 = -15.18846 eV
polymorph F3-1, state F3-1, 60 atoms: 1 F= -.91127841E+03 E0= -.91127841E+03  d E =-.219572E-86
    E0 / atoms = -911.27841 / 60 = -15.18797 eV
polymorph F2, state F2-1, 60 atoms: 1 F= -.91121317E+03 E0= -.91121317E+03  d E =-.201347E-93
    E0 / atoms = -911.21317 / 60 = -15.18689 eV
polymorph F3, state F3-2, 60 atoms: 1 F= -.91116926E+03 E0= -.91116926E+03  d E =-.816571E-22
    E0 / atoms = -911.16926 / 60 = -15.18615 eV
polymorph F2, state F2-2, 60 atoms: 1 F= -.91114274E+03 E0= -.91114274E+03  d E =-.688439E-17
    E0 / atoms = -911.14274 / 60 = -15.18571 eV
polymorph F3, state F3-9, 60 atoms: 1 F= -.91103398E+03 E0= -.91103398E+03  d E =-.193972E-33
    E0 / atoms = -911.03398 / 60 = -15.18390 eV
polymorph S44, state S44, 60 atoms: 1 F= -.91101342E+03 E0= -.91101342E+03  d E =-.108136E-21
    E0 / atoms = -911.01342 / 60 = -15.18356 eV
polymorph F3-1, state F3-4, 60 atoms: 1 F= -.91100264E+03 E0= -.91100264E+03  d E =-.922477E-57
    E0 / atoms = -911.00264 / 60 = -15.18338 eV
polymorph S123, state S123, 60 atoms: 1 F= -.91099629E+03 E0= -.91099629E+03  d E =-.276880-100
    E0 / atoms = -910.99629 / 60 = -15.18327 eV
polymorph F1, state F1-11, 60 atoms: 1 F= -.91098683E+03 E0= -.91098683E+03  d E =-.117405E-14
    E0 / atoms = -910.98683 / 60 = -15.18311 eV
polymorph S125, state S125, 60 atoms: 1 F= -.91095666E+03 E0= -.91095666E+03  d E =-.395546E-55
    E0 / atoms = -910.95666 / 60 = -15.18261 eV
polymorph S112, state S112, 60 atoms: 1 F= -.91095464E+03 E0= -.91095464E+03  d E =-.145004E-96
    E0 / atoms = -910.95464 / 60 = -15.18258 eV
polymorph S185, state S185, 60 atoms: 1 F= -.91094625E+03 E0= -.91094625E+03  d E =-.791716E-19
    E0 / atoms = -910.94625 / 60 = -15.18244 eV
polymorph F2, state F2-7, 60 atoms: 1 F= -.91091825E+03 E0= -.91091825E+03  d E =-.344762-102
    E0 / atoms = -910.91825 / 60 = -15.18197 eV
polymorph F3, state F3-51, 60 atoms: 1 F= -.91087690E+03 E0= -.91087690E+03  d E =-.107077E-84
    E0 / atoms = -910.87690 / 60 = -15.18128 eV
polymorph S185, state S232, 60 atoms: 1 F= -.91087269E+03 E0= -.91087269E+03  d E =-.668641E-29
    E0 / atoms = -910.87269 / 60 = -15.18121 eV
polymorph S103, state S103, 60 atoms: 1 F= -.91076628E+03 E0= -.91076628E+03  d E =-.114717E-34
    E0 / atoms = -910.76628 / 60 = -15.17944 eV
polymorph F3, state F3-123, 60 atoms: 1 F= -.91061085E+03 E0= -.91061085E+03  d E =-.319453E-17
    E0 / atoms = -910.61085 / 60 = -15.17685 eV
polymorph S687, state S687, 60 atoms: 1 F= -.90974335E+03 E0= -.90974335E+03  d E =-.141303E-20
    E0 / atoms = -909.74335 / 60 = -15.16239 eV
polymorph S876, state S808, 60 atoms: 1 F= -.90946997E+03 E0= -.90946997E+03  d E =-.946129E-27
    E0 / atoms = -909.46997 / 60 = -15.15783 eV
polymorph S876, state S876, 60 atoms: 1 F= -.90938918E+03 E0= -.90938918E+03  d E =-.171869E-77
    E0 / atoms = -909.38918 / 60 = -15.15649 eV
polymorph S1018, state S1029, 60 atoms: 1 F= -.90935247E+03 E0= -.90935247E+03  d E =-.204739E-15
    E0 / atoms = -909.35247 / 60 = -15.15587 eV
polymorph S1496, state S1496, 60 atoms: 1 F= -.90905804E+03 E0= -.90905804E+03  d E =-.777670E-12
    E0 / atoms = -909.05804 / 60 = -15.15097 eV
polymorph F4-1, state F4-1, 60 atoms: 1 F= -.90819423E+03 E0= -.90819423E+03  d E =-.451120-119
    E0 / atoms = -908.19423 / 60 = -15.13657 eV
polymorph F1, state F1-SQS, 60 atoms: 1 F= -.90787929E+03 E0= -.90787929E+03  d E =-.376522E-53
    E0 / atoms = -907.87929 / 60 = -15.13132 eV
The same for the competing phases that are in no reaction up to 1200 K:
AgAu, 2 atoms: 1 F= -.68357390E+02 E0= -.68356212E+02  d E =-.235637E-02
    E0 / atoms = -68.35621 / 2 = -34.17811 eV
AgAu2, 3 atoms: 1 F= -.11780637E+03 E0= -.11780469E+03  d E =-.336252E-02
    E0 / atoms = -117.80469 / 3 = -39.26823 eV
AgAu3, 4 atoms: 1 F= -.16728366E+03 E0= -.16728143E+03  d E =-.446478E-02
    E0 / atoms = -167.28143 / 4 = -41.82036 eV
AgO3V (C2/c), 20 atoms: 1 F= -.24482107E+03 E0= -.24482107E+03  d E =-.102391E-28
    E0 / atoms = -244.82107 / 20 = -12.24105 eV
O13Tl2V5, 40 atoms: 1 F= -.61217961E+03 E0= -.61217961E+03  d E =-.164656E-22  mag=     2.0009
    E0 / atoms = -612.17961 / 40 = -15.30449 eV

VASP's OSZICAR for state F1-3:
       N       E                     dE             d eps       ncg     rms          rms(c)
DAV:   1    -0.919456678691E+03   -0.91946E+03   -0.15775E+01 21750   0.467E+01    0.199E+01
DAV:   2    -0.923853291846E+03   -0.43966E+01   -0.20585E+01 22110   0.659E+01    0.360E+01
DAV:   3    -0.911680534362E+03    0.12173E+02   -0.62508E+00 20205   0.517E+01    0.695E+00
DAV:   4    -0.911989616245E+03   -0.30908E+00   -0.17820E+00 22560   0.650E+00    0.810E+00
DAV:   5    -0.911969897376E+03    0.19719E-01   -0.10102E-01 23505   0.186E+00    0.814E+00
DAV:   6    -0.911792005087E+03    0.17789E+00   -0.56325E-02 22050   0.221E+00    0.697E+00
DAV:   7    -0.911509013645E+03    0.28299E+00   -0.33751E-01 23205   0.671E+00    0.464E+00
DAV:   8    -0.911486781314E+03    0.22232E-01   -0.24632E-01 22200   0.164E+00    0.437E+00
DAV:   9    -0.911528587960E+03   -0.41807E-01   -0.18818E-02 22125   0.955E-01    0.481E+00
DAV:  10    -0.911379714646E+03    0.14887E+00   -0.88875E-02 20880   0.265E+00    0.279E+00
DAV:  11    -0.911354030829E+03    0.25684E-01   -0.55099E-02 22890   0.105E+00    0.205E+00
DAV:  12    -0.911341119262E+03    0.12912E-01   -0.56228E-03 22170   0.648E-01    0.169E+00
DAV:  13    -0.911334800327E+03    0.63189E-02   -0.57942E-03 20670   0.434E-01    0.139E+00
DAV:  14    -0.911330776536E+03    0.40238E-02   -0.48202E-03 20250   0.424E-01    0.111E+00
DAV:  15    -0.911330230897E+03    0.54564E-03   -0.15110E-03 20490   0.282E-01    0.949E-01
DAV:  16    -0.911329407921E+03    0.82298E-03   -0.64760E-04 20055   0.173E-01    0.781E-01
DAV:  17    -0.911328874630E+03    0.53329E-03   -0.28621E-04 20850   0.127E-01    0.605E-01
DAV:  18    -0.911328272281E+03    0.60235E-03   -0.39706E-04 20655   0.121E-01    0.360E-01
DAV:  19    -0.911327826591E+03    0.44569E-03   -0.35294E-04 19995   0.129E-01    0.225E-01
DAV:  20    -0.911327627361E+03    0.19923E-03   -0.19691E-04 18300   0.905E-02    0.131E-01
DAV:  21    -0.911327586932E+03    0.40430E-04   -0.89281E-05 10665   0.436E-02    0.823E-02
DAV:  22    -0.911327560764E+03    0.26167E-04   -0.72053E-05 11430   0.426E-02    0.300E-02
DAV:  23    -0.911327560959E+03   -0.19488E-06   -0.26072E-05  8085   0.345E-02
   1 F= -.91132756E+03 E0= -.91132756E+03  d E =-.428350E-29

VASP's OUTCAR for state F1-3, positions and forces, with the atoms in the order O O O O O O O O O O O O O O O O O O O O O O O O O O O O O O O O O O O O K K V V V V V V V V V V V V Ag Ag Ag Ag Au Au Au Au Tl Tl:
 POSITION                                       TOTAL-FORCE (eV/Angst)
 -----------------------------------------------------------------------------------
      3.65130      3.27695      8.00158        -0.001252     -0.002215     -0.000530
      0.16613      2.40091      6.78498        -0.008027      0.001954      0.001619
      3.86226     -0.07463      4.66666         0.010794      0.002042      0.004127
      5.99031      4.39510      7.01667        -0.001711     -0.001114     -0.002964
      1.11114      1.30542      4.54943         0.000464      0.003055     -0.000467
     -1.21948      0.42151      5.70718        -0.002135      0.001049     -0.001635
      2.47025      1.05802      6.75370         0.001479     -0.000825     -0.002635
      4.80352      2.10986      5.74591        -0.006939      0.001486      0.004661
      2.50723      3.56296      5.83944        -0.002025      0.007373     -0.000811
      0.85507     -1.22310      5.37873        -0.001116     -0.000862     -0.006646
      3.73037      5.81438      7.11227         0.003671      0.003391      0.004953
      1.07087      4.61326      7.88113         0.009293      0.002780      0.007983
      5.31576      5.86095      1.61414         0.002703      0.002417     -0.000525
      1.92849      5.03715      0.37059        -0.001166     -0.001734     -0.001921
      2.99672     -1.40843      7.77807         0.005005     -0.003787     -0.003162
      7.73366      6.87746      0.75691        -0.002399      0.000225     -0.000786
      0.54021     -0.05140      7.75792        -0.004551     -0.000141      0.000181
     -1.90511     -0.76599      8.63682        -0.001083     -0.002522      0.003424
      4.16747      3.53775      0.35752        -0.001551      0.000424      0.000761
      3.96456      0.66585      9.10178         0.001441     -0.000229      0.000285
      1.71253      2.24328      9.02829        -0.000597      0.002298      0.000839
      0.05205     -2.56265      8.59899        -0.002057      0.002210      0.002624
      5.49425      8.36519      0.71257         0.003972      0.002756      0.000480
      2.81626      7.26571      1.46438        -0.002529      0.002839     -0.000896
      4.42150      4.65066      4.81047         0.000311     -0.000719      0.001924
      0.98085      3.86902      3.54266         0.002000     -0.000263      0.000965
      4.64222      1.09875      1.64049         0.008090     -0.004285      0.003264
      6.83781      5.64549      3.87973        -0.001319     -0.000421      0.000962
      2.16261      2.55479      1.37525        -0.003847      0.002483     -0.000678
     -0.31572      1.97156      2.22473        -0.000521      0.000078     -0.010527
      3.11912      2.33912      3.56781         0.003117      0.001511     -0.002291
      5.51269      3.32270      2.73302        -0.003943      0.004216      0.003430
      3.35660      4.88266      2.65429        -0.003009      0.002700      0.001935
      1.62562      0.10381      2.24342        -0.002251     -0.003673      0.001834
      4.63552      7.14669      3.84273         0.001607     -0.000387     -0.000452
      1.97996      6.00445      4.72398        -0.003206     -0.001632     -0.002044
     -1.40255      3.12337      4.75321         0.000099     -0.000920     -0.000017
     -2.33763      1.83994      7.99576        -0.000660     -0.000441     -0.001082
      3.41914      1.42434      5.19106        -0.003649     -0.006683     -0.006721
      0.37954      0.36430      5.95011        -0.000120      0.000744      0.003834
      1.54417      3.12086      7.38102         0.000617     -0.011243     -0.009454
      4.30591      4.37654      6.65421        -0.004504      0.004115     -0.003515
      2.53397      0.04402      8.33583        -0.001616     -0.002593      0.001290
     -0.36524     -0.94796      9.12229         0.005924      0.000422      0.000046
      3.29414      5.75539      1.00904         0.003771      0.000476      0.001751
      6.04577      6.91731      0.26272        -0.002570     -0.000248      0.002831
      4.19152      2.63899      2.00993         0.001151     -0.003561     -0.005700
      1.26193      1.70955      2.76312         0.000484      0.001483      0.003774
      2.40217      4.49641      4.21749         0.000637     -0.001842     -0.001627
      5.16292      5.65829      3.44120        -0.001332      0.004782      0.001166
      3.12585      9.31094      0.47153        -0.004127     -0.003599     -0.000886
      1.36714      6.69875      6.87465        -0.000841      0.000530      0.002040
      2.25885      8.07007      3.65595         0.004815     -0.000329      0.001949
      0.13486      5.38987      2.13848         0.001832     -0.003513      0.001270
      7.40730      3.24534      0.90364        -0.006781      0.007561      0.003987
     -1.51504      5.85082      7.78731         0.006883     -0.006541     -0.001345
      0.14702      8.42102      1.51269         0.005908     -0.001143     -0.001592
     -0.67847      7.13392      4.63152         0.005652     -0.003850      0.001394
      5.45503     -1.78761      6.49245        -0.004415      0.002624     -0.000678
      6.36242     -0.28607      3.02941        -0.003871      0.001292      0.000003
 -----------------------------------------------------------------------------------
    total drift:                                0.000315     -0.003447     -0.000448
